# Excerpts of the DFT runs: RbMgAuBr4

Calculated with VASP (r²SCAN+rVV10).

The nominal charges in RbMgAuBr4 are Rb +1, Mg +2, Au +1 and Br -1.

VASP, the last line of OSZICAR for every state that had DFT:
polymorph S3, state S3, 28 atoms: 1 F= -.52332381E+03 E0= -.52332381E+03  d E =-.553950E-17
    E0 / atoms = -523.32381 / 28 = -18.69014 eV
polymorph S7, state S7, 28 atoms: 1 F= -.52328304E+03 E0= -.52328304E+03  d E =-.923424E-21
    E0 / atoms = -523.28304 / 28 = -18.68868 eV
polymorph S4, state S4, 56 atoms: 1 F= -.10465542E+04 E0= -.10465542E+04  d E =-.144100E-85
    E0 / atoms = -1046.55420 / 56 = -18.68847 eV
polymorph S2, state S2, 56 atoms: 1 F= -.10465171E+04 E0= -.10465171E+04  d E =-.901846E-49
    E0 / atoms = -1046.51710 / 56 = -18.68781 eV
polymorph S5, state S5, 56 atoms: 1 F= -.10464887E+04 E0= -.10464887E+04  d E =-.272194E-21
    E0 / atoms = -1046.48870 / 56 = -18.68730 eV
polymorph S1, state S1, 28 atoms: 1 F= -.52323385E+03 E0= -.52323385E+03  d E =-.759976E-43
    E0 / atoms = -523.23385 / 28 = -18.68692 eV
polymorph S6, state S6, 56 atoms: 1 F= -.10463799E+04 E0= -.10463799E+04  d E =-.183920E-68
    E0 / atoms = -1046.37990 / 56 = -18.68536 eV
polymorph S8, state S8, 28 atoms: 1 F= -.52314961E+03 E0= -.52314961E+03  d E =-.326710E-20
    E0 / atoms = -523.14961 / 28 = -18.68391 eV
polymorph S10, state S10, 14 atoms: 1 F= -.26154838E+03 E0= -.26154838E+03  d E =-.145336E-23
    E0 / atoms = -261.54838 / 14 = -18.68203 eV
polymorph S165, state S165, 28 atoms: 1 F= -.52289448E+03 E0= -.52289448E+03  d E =-.152539E-16
    E0 / atoms = -522.89448 / 28 = -18.67480 eV
polymorph S167, state S167, 14 atoms: 1 F= -.26143817E+03 E0= -.26143817E+03  d E =-.115874E-23
    E0 / atoms = -261.43817 / 14 = -18.67416 eV
polymorph S147, state S147, 14 atoms: 1 F= -.26141701E+03 E0= -.26141701E+03  d E =-.219305E-13
    E0 / atoms = -261.41701 / 14 = -18.67264 eV
polymorph S244, state S244, 28 atoms: 1 F= -.52279634E+03 E0= -.52279634E+03  d E =-.415817E-31
    E0 / atoms = -522.79634 / 28 = -18.67130 eV
The same for the competing phases that are in no reaction up to 1200 K:
BrRb (a lone molecule), 2 atoms: 1 F= -.30774158E+02 E0= -.30774158E+02  d E =-.113228E-24
    E0 / atoms = -30.77416 / 2 = -15.38708 eV
Br2Mg (a lone molecule), 3 atoms: 1 F= -.32850271E+02 E0= -.32850271E+02  d E =-.307845E-19
    E0 / atoms = -32.85027 / 3 = -10.95009 eV

VASP's OSZICAR for state S3:
       N       E                     dE             d eps       ncg     rms          rms(c)
DAV:   1    -0.523351268538E+03   -0.52335E+03   -0.59238E+00  6015   0.184E+01    0.237E+01
DAV:   2    -0.523366750086E+03   -0.15482E-01   -0.83483E-01  6960   0.397E+00    0.193E+01
DAV:   3    -0.523361052406E+03    0.56977E-02   -0.61872E-01  7350   0.492E+00    0.382E+01
DAV:   4    -0.523321201487E+03    0.39851E-01   -0.29138E-01  6915   0.264E+00    0.574E+00
DAV:   5    -0.523324251924E+03   -0.30504E-02   -0.74390E-02  8265   0.945E-01    0.578E-01
DAV:   6    -0.523324174913E+03    0.77011E-04   -0.10571E-02  7950   0.349E-01    0.176E+00
DAV:   7    -0.523324005447E+03    0.16947E-03   -0.20373E-03  8385   0.244E-01    0.152E+00
DAV:   8    -0.523323862028E+03    0.14342E-03   -0.44330E-04  7635   0.131E-01    0.924E-01
DAV:   9    -0.523323821026E+03    0.41002E-04   -0.26025E-04  7260   0.688E-02    0.715E-02
DAV:  10    -0.523323814747E+03    0.62796E-05   -0.51029E-05  5565   0.270E-02
   1 F= -.52332381E+03 E0= -.52332381E+03  d E =-.553950E-17

VASP's OUTCAR for state S3, positions and forces, with the atoms in the order Mg Mg Mg Mg Br Br Br Br Br Br Br Br Br Br Br Br Br Br Br Br Rb Rb Rb Rb Au Au Au Au:
 POSITION                                       TOTAL-FORCE (eV/Angst)
 -----------------------------------------------------------------------------------
      5.84654      6.65768      0.87826         0.000062     -0.001362      0.000300
      2.11933     -0.39898     12.20302        -0.000383      0.003713     -0.001538
      1.91955      4.47368     12.07964         0.002756      0.001858     -0.001294
      5.78716      1.75785      0.66961         0.000930     -0.000801      0.002437
      5.07056      6.22356      3.25540        -0.003366     -0.002588     -0.001170
      1.20362      0.30052      9.76551        -0.006895      0.010571      0.012852
      2.98955      4.70659      9.59471         0.009616     -0.008350      0.010381
      0.05320      0.98340      2.96447         0.003502     -0.006607     -0.013381
      6.05775      4.30704      6.47212        -0.016989      0.000000      0.009772
      3.04313      2.30889      5.97258         0.012139      0.002684      0.000250
      5.86913     -0.53217      6.56292        -0.007255      0.002271      0.007911
      2.96395      7.01543      6.52594         0.003408      0.001520     -0.000978
      0.32122      4.09831      0.75833        -0.000485      0.004999      0.003481
      3.23399      2.09947     12.26762         0.001405      0.002567     -0.001826
      0.85659     -2.77355     11.95524        -0.002356     -0.004950     -0.004335
      4.58209      9.05894      0.52828        -0.001664      0.003915     -0.000748
     -0.25592      3.52129     11.04182         0.001814     -0.000561     -0.001622
      3.61935      2.59493      1.87773        -0.003603     -0.002983     -0.003062
      1.32163      7.70972      1.80845        -0.000675     -0.000522      0.000437
      4.28308     -1.24144     11.00233         0.005709      0.005606      0.001724
      1.92548      4.99163      3.79806        -0.001379     -0.001277     -0.001390
      4.59908      1.60676      8.97782         0.001896      0.003112     -0.001202
      5.82046      6.72590      8.89207         0.004124     -0.001595      0.001377
      3.65313     -0.45415      3.86234         0.000934     -0.001400      0.000114
      2.16705     -1.22318      8.10302        -0.010692     -0.008796     -0.003818
      1.11398      0.86336      6.35972        -0.006653     -0.010151     -0.008450
      6.30037      2.61258      4.71354         0.014311      0.007335     -0.005049
      1.27776      4.26573      7.91118        -0.000207      0.001790     -0.001175
 -----------------------------------------------------------------------------------
    total drift:                               -0.000469      0.000193      0.001049
